# Thermal expansion and heat capacity: AlAg10B5Se6S8, polymorph F3

The nominal charges in AlAg10B5Se6S8 are Al +3, Ag +1, B +3, Se -2 and S -2.

The phonons here are calculated in the learned interatomic potential that was used for the structure search.

Polymorph F3 is an ensemble of orderings, and the values are those of ordering F3-1 (P1, 30 atoms) alone. It stands for 85% of the weight at 300 K, which is its own and that of any other orderings that weren't calculated and are assigned to it. It is periodic, so disorder among the sites isn't included.

## Polymorph F3

The ordering (P1, 30 atoms) was taken from DFT and relaxed again in the learned potential, since phonons need a structure at rest in the forces that are used. Its volume went from 19.579 to 19.375 Å³ per atom, a change of −1.0%, and the furthest that an atom moved within the cell was 0.169 Å. The conventional cell is then a = 7.201, b = 8.190 and c = 10.912 Å, with α = 67.9°, β = 82.8° and γ = 77.3°.

The force constants come from moving each of the 30 atoms of the primitive cell by ±0.02 Å along three axes, in a supercell of 1950 atoms whose shortest repeat is 36.1 Å. On a mesh of 10×8×6 wave vectors, which avoids Γ, the frequencies reach 29.72 THz and average 7.40 THz. As interpolated, the lowest is imaginary, at 0.50i THz, and the 0.31% of the modes that are imaginary or under 0.1 THz are left out of every sum.

The softest interpolated modes were calculated again in supercells that hold their wave vectors, which are given in the conventional cell's reciprocal axes.

| q | Atoms in the supercell | Lowest mode as interpolated (THz) | Calculated directly (THz) |
| --- | --- | --- | --- |
| (0, 1/9, −1/9) | 270 | 0.55i | 0.25 |
| (−1/2, 0, 1/2) | 60 | 0.14i | 0.18 |
| (0, −1/8, 1/8) | 240 | 0.53i | 0.26 |

The harmonic modes give the following.

| T (K) | Heat capacity at a fixed cell (J/(K mol of atoms)) | Vibrational entropy (J/(K mol of atoms)) |
| --- | --- | --- |
| 50 | 8.60 | 6.93 |
| 100 | 14.01 | 14.75 |
| 150 | 17.02 | 21.05 |
| 200 | 18.92 | 26.23 |
| 250 | 20.24 | 30.60 |
| 300 | 21.19 | 34.38 |
| 350 | 21.90 | 37.70 |
| 400 | 22.44 | 40.66 |
| 450 | 22.85 | 43.33 |
| 500 | 23.17 | 45.75 |
| 600 | 23.62 | 50.02 |
| 700 | 23.92 | 53.69 |
| 800 | 24.13 | 56.90 |
| 900 | 24.27 | 59.75 |
| 1000 | 24.38 | 62.31 |

As a test, six supercells were drawn from the harmonic phonons' own distribution of displacements, with zero-point motion. This is the rms force that the harmonic constants miss in them, as a share of the whole, at the first of 100, 300 and 600 K where it passes 40%. The test's supercell is smaller than the phonons', and has harmonic constants of its own. A large share need not shift an element's mean frequency much.

| T (K) | All atoms of F3 | B | Al | S | Se | Ag |
| --- | --- | --- | --- | --- | --- | --- |
| 300 | 29% | 21% | 24% | 25% | 31% | 51% |
| 600 | 66% | 29% | 36% | 68% | 47% | 86% |

Polymorph F3's thermal expansion couldn't be calculated. In the learned potential its stiffness matrix has an eigenvalue of −3.7 GPa, so it doesn't resist every strain and has no expansion to first order. With the force constants interpolated between the supercell's own wave vectors, F3 has imaginary modes down to 0.55i THz, which are left out of any sum that meets them. At q = (0, 1/9, −1/9) in the conventional cell's reciprocal axes, interpolation gives 0.55i THz, and a supercell that holds that wave vector gives 0.25 THz. So that mode is an artefact of the interpolation. False softness tends to overstate the atoms' thermal motion, and makes other values that hang on the lowest modes less sure. In F3 66% of the rms force at 600 K isn't harmonic, so its values at that temperature and above are rough. For Ag in F3 51% of the rms force isn't harmonic at 300 K, so that element's motion is rough from there. No separate long-range electric term is added to the phonons, so the splitting of longitudinal from transverse optical modes is missing at Γ and rough near it. Values above room temperature assume that the phase survives.




Further known sources of error: a numerical error that none of the above covers; the form of the fit or interpolation.